# A swap for F2-1: Na13Li5Cu4Ag2Cl24

Its self-consistent runs, the preliminary ones and those for corrections included. Energies and band edges depend on the cutoff and k-points, and different programs and functionals share no zero. A gap that is reported also takes in k-points off these meshes
| Program | Functional | Cutoff (eV) | Cell | Å³/atom | k-points | Energy (eV) | Band edges on its mesh (eV) | Pressure (GPa) | Largest force (eV/Å) |
| --- | --- | --- | --- | --- | --- | --- | --- | --- | --- |
| Our DFT code | r2scan+rvv10 | 500 | Na13Li5Ag2Cu4Cl24 | 20.030 | 7 | −88166.76021 | 4.9310 7.2021 | 0.185 | 0.0229 |
| Our DFT code | r2scan+rvv10 | 500 | Na13Li5Ag2Cu4Cl24 | 20.164 | 7 | −88166.76553 | 4.8694 7.1267 | −0.015 | 0.0082 |
| Our DFT code | r2scan+rvv10 | 500 | Na13Li5Ag2Cu4Cl24 | 20.164 | 23 | −88166.76572 | 4.8838 7.1267 | −0.015 | 0.0082 |
| Our DFT code | r2scan+rvv10 | 500 | Na26Li10Ag4Cu8Cl48 | 20.164 | 6 | −176333.54576 | 4.8904 7.1216 | −0.013 | 0.0174 |
| Our DFT code | r2scan+rvv10 (spin) | 500 | Na26Li10Ag4Cu8Cl48 | 20.164 | 6 | −176333.54576 | 4.8904 7.1216 | −0.013 | 0.0174 |
| Our DFT code | r2scan+rvv10 | 500 | Na26Li10Ag4Cu8Cl48 | 20.164 | 6 | −176333.54247 | 4.8962 7.1304 | −0.016 | 0.0221 |
| Our DFT code | r2scan+rvv10 (spin) | 500 | Na26Li10Ag4Cu8Cl48 | 20.164 | 6 | −176333.54247 | 4.8962 7.1304 | −0.016 | 0.0221 |
| Our DFT code | r2scan+rvv10 | 500 | Na26Li10Ag4Cu8Cl48 | 20.164 | 6 | −176333.53525 | 4.8890 7.1198 | 0.001 | 0.0111 |
| Our DFT code | r2scan+rvv10 (spin) | 500 | Na26Li10Ag4Cu8Cl48 | 20.164 | 6 | −176333.53525 | 4.8890 7.1198 | 0.001 | 0.0111 |
| Our DFT code | r2scan+rvv10 | 500 | Na13Li5Ag2Cu4Cl24 | 20.164 | 13 | −88166.76572 | 4.8829 7.1267 | −0.015 | 0.0082 |
| Our DFT code | r2scan+rvv10 | 500 | Na13Li5Ag2Cu4Cl24 | 20.164 | 7 | −88166.76553 | 4.8694 7.1267 |  |  |
| Our DFT code | r2scan+rvv10 | 500 | Na13Li5Ag2Cu4Cl24 | 20.164 | 10 | −88166.76566 | 4.8859 7.1267 | −0.015 | 0.0082 |
| Our DFT code | r2scan+rvv10 | 500 | Na26Li10Ag4Cu8Cl48 | 20.164 | 7 | −176333.54588 | 4.8873 7.1216 | −0.013 | 0.0174 |
| Our DFT code | r2scan+rvv10 | 500 | Na26Li10Ag4Cu8Cl48 | 20.164 | 7 | −176333.54259 | 4.8924 7.1304 | −0.016 | 0.0220 |
| Our DFT code | r2scan+rvv10 | 500 | Na26Li10Ag4Cu8Cl48 | 20.164 | 7 | −176333.53537 | 4.8868 7.1198 | 0.001 | 0.0111 |
| Our DFT code | r2scan+rvv10 | 500 | Na26Li10Ag4Cu8Cl48 | 20.164 | 6 | −176333.53090 | 4.8889 7.1267 | −0.009 | 0.0156 |
| Our DFT code | r2scan+rvv10 | 500 | Na26Li10Ag4Cu8Cl48 | 20.164 | 7 | −176333.53102 | 4.8855 7.1268 | −0.009 | 0.0155 |
